# Phonons of F3-1 in DFT: Si3Sn2Se9O

Calculated with VASP (r²SCAN+rVV10) and phonopy.

## The displacements

| Run | Atom | Displacement (Å) | Energy above the undisplaced cell (meV) | Restoring force over displacement (eV/Å²) | Electronic steps |
| --- | --- | --- | --- | --- | --- |
| 1 | O 1 | −0.0073 −0.0186 0.0000 | 2.14 | 11.074 | 13 |
| 2 | O 1 | −0.0200 −0.0000 −0.0000 | 5.08 | 25.341 | 13 |
| 3 | O 1 | −0.0031 −0.0079 −0.0181 | 3.49 | 17.975 | 13 |
| 4 | O 4 | −0.0073 −0.0186 0.0000 | 3.21 | 15.423 | 15 |
| 5 | O 4 | −0.0200 −0.0000 −0.0000 | 5.15 | 24.938 | 12 |
| 6 | O 4 | −0.0031 −0.0079 −0.0181 | 6.19 | 30.038 | 13 |
| 7 | Si 7 | −0.0073 −0.0186 0.0000 | 3.46 | 17.753 | 12 |
| 8 | Si 7 | −0.0200 −0.0000 −0.0000 | 2.38 | 12.282 | 16 |
| 9 | Si 7 | −0.0031 −0.0079 −0.0181 | 3.32 | 15.067 | 15 |
| 10 | Si 10 | −0.0073 −0.0186 0.0000 | 3.50 | 16.339 | 13 |
| 11 | Si 10 | −0.0200 −0.0000 −0.0000 | 2.82 | 12.974 | 14 |
| 12 | Si 10 | −0.0031 −0.0079 −0.0181 | 3.24 | 16.600 | 13 |
| 13 | Si 13 | −0.0073 −0.0186 0.0000 | 4.92 | 23.717 | 14 |
| 14 | Si 13 | −0.0200 −0.0000 −0.0000 | 4.52 | 22.843 | 14 |
| 15 | Si 13 | −0.0031 −0.0079 −0.0181 | 4.89 | 25.746 | 14 |
| 16 | Si 16 | −0.0073 −0.0186 0.0000 | 3.58 | 18.279 | 14 |
| 17 | Si 16 | −0.0200 −0.0000 −0.0000 | 4.64 | 23.302 | 14 |
| 18 | Si 16 | −0.0031 −0.0079 −0.0181 | 4.32 | 21.009 | 13 |
| 19 | Si 19 | −0.0073 −0.0186 0.0000 | 4.25 | 21.244 | 12 |
| 20 | Si 19 | −0.0200 −0.0000 −0.0000 | 6.49 | 31.951 | 12 |
| 21 | Si 19 | −0.0031 −0.0079 −0.0181 | 5.99 | 29.623 | 12 |
| 22 | Si 22 | −0.0073 −0.0186 0.0000 | 3.15 | 16.784 | 16 |
| 23 | Si 22 | −0.0200 −0.0000 −0.0000 | 2.29 | 12.361 | 12 |
| 24 | Si 22 | −0.0031 −0.0079 −0.0181 | 2.84 | 17.030 | 15 |
| 25 | Se 25 | −0.0073 −0.0186 0.0000 | 1.96 | 10.754 | 14 |
| 26 | Se 25 | −0.0200 −0.0000 −0.0000 | 0.99 | 4.938 | 13 |
| 27 | Se 25 | −0.0031 −0.0079 −0.0181 | 1.49 | 8.117 | 15 |
| 28 | Se 28 | −0.0073 −0.0186 0.0000 | 2.27 | 10.873 | 13 |
| 29 | Se 28 | −0.0200 −0.0000 −0.0000 | 1.29 | 5.895 | 13 |
| 30 | Se 28 | −0.0031 −0.0079 −0.0181 | 1.37 | 6.069 | 16 |
| 31 | Se 31 | −0.0073 −0.0186 0.0000 | 2.45 | 11.723 | 12 |
| 32 | Se 31 | −0.0200 −0.0000 −0.0000 | 0.68 | 6.051 | 14 |
| 33 | Se 31 | −0.0031 −0.0079 −0.0181 | 0.77 | 6.137 | 14 |
| 34 | Se 34 | −0.0073 −0.0186 0.0000 | 1.64 | 8.517 | 13 |
| 35 | Se 34 | −0.0200 −0.0000 −0.0000 | 1.40 | 4.204 | 14 |
| 36 | Se 34 | −0.0031 −0.0079 −0.0181 | 1.58 | 8.327 | 12 |
| 37 | Se 37 | −0.0073 −0.0186 0.0000 | 1.93 | 10.486 | 16 |
| 38 | Se 37 | −0.0200 −0.0000 −0.0000 | 1.54 | 5.453 | 13 |
| 39 | Se 37 | −0.0031 −0.0079 −0.0181 | 2.01 | 9.866 | 14 |
| 40 | Se 40 | −0.0073 −0.0186 0.0000 | 2.34 | 11.849 | 12 |
| 41 | Se 40 | −0.0200 −0.0000 −0.0000 | 1.69 | 8.947 | 14 |
| 42 | Se 40 | −0.0031 −0.0079 −0.0181 | 0.89 | 5.669 | 13 |
| 43 | Se 43 | −0.0073 −0.0186 0.0000 | 2.60 | 11.563 | 14 |
| 44 | Se 43 | −0.0200 −0.0000 −0.0000 | 1.49 | 6.884 | 13 |
| 45 | Se 43 | −0.0031 −0.0079 −0.0181 | 2.23 | 10.239 | 12 |
| 46 | Se 46 | −0.0073 −0.0186 0.0000 | 2.06 | 10.434 | 14 |
| 47 | Se 46 | −0.0200 −0.0000 −0.0000 | 0.79 | 5.460 | 15 |
| 48 | Se 46 | −0.0031 −0.0079 −0.0181 | 1.99 | 9.038 | 15 |
| 49 | Se 49 | −0.0073 −0.0186 0.0000 | 1.16 | 5.668 | 15 |
| 50 | Se 49 | −0.0200 −0.0000 −0.0000 | 1.67 | 8.040 | 12 |
| 51 | Se 49 | −0.0031 −0.0079 −0.0181 | 1.92 | 9.246 | 14 |
| 52 | Se 52 | −0.0073 −0.0186 0.0000 | 1.65 | 8.764 | 13 |
| 53 | Se 52 | −0.0200 −0.0000 −0.0000 | −0.10 | 4.378 | 13 |
| 54 | Se 52 | −0.0031 −0.0079 −0.0181 | 1.35 | 6.448 | 15 |
| 55 | Se 55 | −0.0073 −0.0186 0.0000 | 2.18 | 9.931 | 12 |
| 56 | Se 55 | −0.0200 −0.0000 −0.0000 | 1.71 | 6.040 | 14 |
| 57 | Se 55 | −0.0031 −0.0079 −0.0181 | 2.09 | 8.252 | 13 |
| 58 | Se 58 | −0.0073 −0.0186 0.0000 | 2.40 | 10.580 | 14 |
| 59 | Se 58 | −0.0200 −0.0000 −0.0000 | 0.83 | 5.821 | 13 |
| 60 | Se 58 | −0.0031 −0.0079 −0.0181 | 1.77 | 6.345 | 13 |
| 61 | Se 61 | −0.0073 −0.0186 0.0000 | 2.34 | 11.242 | 13 |
| 62 | Se 61 | −0.0200 −0.0000 −0.0000 | 1.32 | 5.602 | 13 |
| 63 | Se 61 | −0.0031 −0.0079 −0.0181 | 1.75 | 8.765 | 13 |
| 64 | Se 64 | −0.0073 −0.0186 0.0000 | 2.09 | 11.336 | 13 |
| 65 | Se 64 | −0.0200 −0.0000 −0.0000 | 1.18 | 7.153 | 13 |
| 66 | Se 64 | −0.0031 −0.0079 −0.0181 | 1.53 | 7.149 | 14 |
| 67 | Se 67 | −0.0073 −0.0186 0.0000 | 2.03 | 10.483 | 13 |
| 68 | Se 67 | −0.0200 −0.0000 −0.0000 | 1.54 | 5.514 | 15 |
| 69 | Se 67 | −0.0031 −0.0079 −0.0181 | 2.01 | 11.728 | 13 |
| 70 | Se 70 | −0.0073 −0.0186 0.0000 | 1.10 | 5.719 | 12 |
| 71 | Se 70 | −0.0200 −0.0000 −0.0000 | 1.46 | 7.948 | 13 |
| 72 | Se 70 | −0.0031 −0.0079 −0.0181 | 1.94 | 9.239 | 13 |
| 73 | Se 73 | −0.0073 −0.0186 0.0000 | 2.51 | 14.040 | 13 |
| 74 | Se 73 | −0.0200 −0.0000 −0.0000 | 1.60 | 8.901 | 13 |
| 75 | Se 73 | −0.0031 −0.0079 −0.0181 | 1.68 | 8.239 | 13 |
| 76 | Se 76 | −0.0073 −0.0186 0.0000 | 2.24 | 10.576 | 13 |
| 77 | Se 76 | −0.0200 −0.0000 −0.0000 | 1.06 | 5.519 | 14 |
| 78 | Se 76 | −0.0031 −0.0079 −0.0181 | 1.90 | 9.333 | 13 |
| 79 | Sn 79 | −0.0073 −0.0186 0.0000 | 2.61 | 12.847 | 13 |
| 80 | Sn 79 | −0.0200 −0.0000 −0.0000 | 1.92 | 9.367 | 13 |
| 81 | Sn 79 | −0.0031 −0.0079 −0.0181 | 2.23 | 12.440 | 10 |
| 82 | Sn 82 | −0.0073 −0.0186 0.0000 | 2.24 | 11.512 | 10 |
| 83 | Sn 82 | −0.0200 −0.0000 −0.0000 | 1.86 | 9.332 | 15 |
| 84 | Sn 82 | −0.0031 −0.0079 −0.0181 | 3.03 | 13.890 | 16 |
| 85 | Sn 85 | −0.0073 −0.0186 0.0000 | 2.31 | 11.809 | 14 |
| 86 | Sn 85 | −0.0200 −0.0000 −0.0000 | 1.74 | 8.928 | 14 |
| 87 | Sn 85 | −0.0031 −0.0079 −0.0181 | 2.77 | 14.577 | 14 |
| 88 | Sn 88 | −0.0073 −0.0186 0.0000 | 2.44 | 12.714 | 13 |
| 89 | Sn 88 | −0.0200 −0.0000 −0.0000 | 1.94 | 8.927 | 14 |
| 90 | Sn 88 | −0.0031 −0.0079 −0.0181 | 2.32 | 12.420 | 13 |
| 91 | O 1 | 0.0073 0.0186 −0.0000 | 2.29 | 11.081 | 12 |
| 92 | O 1 | 0.0200 0.0000 0.0000 | 4.97 | 24.870 | 13 |
| 93 | O 1 | 0.0031 0.0079 0.0181 | 3.76 | 18.247 | 12 |
| 94 | O 4 | 0.0073 0.0186 −0.0000 | 2.82 | 14.737 | 13 |
| 95 | O 4 | 0.0200 0.0000 0.0000 | 4.75 | 24.564 | 12 |
| 96 | O 4 | 0.0031 0.0079 0.0181 | 5.66 | 29.239 | 13 |
| 97 | Si 7 | 0.0073 0.0186 −0.0000 | 3.64 | 17.717 | 14 |
| 98 | Si 7 | 0.0200 0.0000 0.0000 | 2.53 | 12.278 | 16 |
| 99 | Si 7 | 0.0031 0.0079 0.0181 | 2.76 | 15.367 | 13 |
| 100 | Si 10 | 0.0073 0.0186 −0.0000 | 3.04 | 16.345 | 13 |
| 101 | Si 10 | 0.0200 0.0000 0.0000 | 2.37 | 12.973 | 12 |
| 102 | Si 10 | 0.0031 0.0079 0.0181 | 3.42 | 16.753 | 13 |
| 103 | Si 13 | 0.0073 0.0186 −0.0000 | 4.66 | 24.173 | 12 |
| 104 | Si 13 | 0.0200 0.0000 0.0000 | 4.76 | 23.578 | 14 |
| 105 | Si 13 | 0.0031 0.0079 0.0181 | 5.61 | 26.753 | 14 |
| 106 | Si 16 | 0.0073 0.0186 −0.0000 | 3.69 | 18.066 | 14 |
| 107 | Si 16 | 0.0200 0.0000 0.0000 | 4.85 | 24.111 | 12 |
| 108 | Si 16 | 0.0031 0.0079 0.0181 | 4.17 | 21.476 | 15 |
| 109 | Si 19 | 0.0073 0.0186 −0.0000 | 4.34 | 21.749 | 13 |
| 110 | Si 19 | 0.0200 0.0000 0.0000 | 6.13 | 31.207 | 12 |
| 111 | Si 19 | 0.0031 0.0079 0.0181 | 5.79 | 29.211 | 15 |
| 112 | Si 22 | 0.0073 0.0186 −0.0000 | 3.55 | 16.784 | 13 |
| 113 | Si 22 | 0.0200 0.0000 0.0000 | 2.65 | 12.358 | 13 |
| 114 | Si 22 | 0.0031 0.0079 0.0181 | 3.93 | 16.833 | 13 |
| 115 | Se 25 | 0.0073 0.0186 −0.0000 | 2.45 | 11.260 | 12 |
| 116 | Se 25 | 0.0200 0.0000 0.0000 | 0.98 | 4.922 | 12 |
| 117 | Se 25 | 0.0031 0.0079 0.0181 | 1.86 | 8.633 | 15 |
| 118 | Se 28 | 0.0073 0.0186 −0.0000 | 1.99 | 10.446 | 14 |
| 119 | Se 28 | 0.0200 0.0000 0.0000 | 1.07 | 5.894 | 11 |
| 120 | Se 28 | 0.0031 0.0079 0.0181 | 1.03 | 5.894 | 13 |
| 121 | Se 31 | 0.0073 0.0186 −0.0000 | 2.35 | 12.347 | 13 |
| 122 | Se 31 | 0.0200 0.0000 0.0000 | 1.73 | 6.010 | 12 |
| 123 | Se 31 | 0.0031 0.0079 0.0181 | 1.73 | 6.334 | 14 |
| 124 | Se 34 | 0.0073 0.0186 −0.0000 | 1.71 | 8.268 | 15 |
| 125 | Se 34 | 0.0200 0.0000 0.0000 | 0.28 | 4.180 | 13 |
| 126 | Se 34 | 0.0031 0.0079 0.0181 | 1.66 | 7.888 | 13 |
| 127 | Se 37 | 0.0073 0.0186 −0.0000 | 2.18 | 10.055 | 13 |
| 128 | Se 37 | 0.0200 0.0000 0.0000 | 0.64 | 5.464 | 14 |
| 129 | Se 37 | 0.0031 0.0079 0.0181 | 1.82 | 9.343 | 13 |
| 130 | Se 40 | 0.0073 0.0186 −0.0000 | 2.46 | 12.241 | 12 |
| 131 | Se 40 | 0.0200 0.0000 0.0000 | 1.88 | 8.910 | 13 |
| 132 | Se 40 | 0.0031 0.0079 0.0181 | 1.39 | 5.739 | 13 |
| 133 | Se 43 | 0.0073 0.0186 −0.0000 | 1.96 | 11.194 | 14 |
| 134 | Se 43 | 0.0200 0.0000 0.0000 | 1.26 | 6.863 | 13 |
| 135 | Se 43 | 0.0031 0.0079 0.0181 | 1.77 | 9.783 | 13 |
| 136 | Se 46 | 0.0073 0.0186 −0.0000 | 2.18 | 10.782 | 14 |
| 137 | Se 46 | 0.0200 0.0000 0.0000 | 1.40 | 5.499 | 12 |
| 138 | Se 46 | 0.0031 0.0079 0.0181 | 1.70 | 9.458 | 14 |
| 139 | Se 49 | 0.0073 0.0186 −0.0000 | 1.12 | 5.728 | 13 |
| 140 | Se 49 | 0.0200 0.0000 0.0000 | 1.55 | 8.081 | 13 |
| 141 | Se 49 | 0.0031 0.0079 0.0181 | 1.71 | 8.957 | 15 |
| 142 | Se 52 | 0.0073 0.0186 −0.0000 | 1.93 | 9.106 | 13 |
| 143 | Se 52 | 0.0200 0.0000 0.0000 | 1.85 | 4.388 | 13 |
| 144 | Se 52 | 0.0031 0.0079 0.0181 | 1.28 | 6.685 | 16 |
| 145 | Se 55 | 0.0073 0.0186 −0.0000 | 1.74 | 9.676 | 16 |
| 146 | Se 55 | 0.0200 0.0000 0.0000 | 0.68 | 6.013 | 14 |
| 147 | Se 55 | 0.0031 0.0079 0.0181 | 1.12 | 7.833 | 13 |
| 148 | Se 58 | 0.0073 0.0186 −0.0000 | 1.91 | 11.028 | 14 |
| 149 | Se 58 | 0.0200 0.0000 0.0000 | 1.49 | 5.819 | 12 |
| 150 | Se 58 | 0.0031 0.0079 0.0181 | 0.81 | 6.534 | 14 |
| 151 | Se 61 | 0.0073 0.0186 −0.0000 | 2.06 | 10.792 | 15 |
| 152 | Se 61 | 0.0200 0.0000 0.0000 | 0.92 | 5.590 | 13 |
| 153 | Se 61 | 0.0031 0.0079 0.0181 | 1.65 | 8.229 | 13 |
| 154 | Se 64 | 0.0073 0.0186 −0.0000 | 2.53 | 11.740 | 12 |
| 155 | Se 64 | 0.0200 0.0000 0.0000 | 1.66 | 7.180 | 10 |
| 156 | Se 64 | 0.0031 0.0079 0.0181 | 1.37 | 7.374 | 13 |
| 157 | Se 67 | 0.0073 0.0186 −0.0000 | 2.10 | 10.175 | 15 |
| 158 | Se 67 | 0.0200 0.0000 0.0000 | 0.67 | 5.573 | 13 |
| 159 | Se 67 | 0.0031 0.0079 0.0181 | 2.51 | 10.950 | 13 |
| 160 | Se 70 | 0.0073 0.0186 −0.0000 | 1.18 | 5.697 | 14 |
| 161 | Se 70 | 0.0200 0.0000 0.0000 | 1.71 | 7.937 | 13 |
| 162 | Se 70 | 0.0031 0.0079 0.0181 | 1.81 | 9.542 | 13 |
| 163 | Se 73 | 0.0073 0.0186 −0.0000 | 2.96 | 13.352 | 13 |
| 164 | Se 73 | 0.0200 0.0000 0.0000 | 1.95 | 8.885 | 13 |
| 165 | Se 73 | 0.0031 0.0079 0.0181 | 1.56 | 7.985 | 13 |
| 166 | Se 76 | 0.0073 0.0186 −0.0000 | 2.08 | 11.018 | 14 |
| 167 | Se 76 | 0.0200 0.0000 0.0000 | 1.15 | 5.519 | 13 |
| 168 | Se 76 | 0.0031 0.0079 0.0181 | 1.93 | 9.848 | 14 |
| 169 | Sn 79 | 0.0073 0.0186 −0.0000 | 2.49 | 12.694 | 15 |
| 170 | Sn 79 | 0.0200 0.0000 0.0000 | 1.82 | 9.277 | 15 |
| 171 | Sn 79 | 0.0031 0.0079 0.0181 | 2.74 | 12.456 | 13 |
| 172 | Sn 82 | 0.0073 0.0186 −0.0000 | 2.32 | 11.394 | 14 |
| 173 | Sn 82 | 0.0200 0.0000 0.0000 | 1.83 | 9.148 | 14 |
| 174 | Sn 82 | 0.0031 0.0079 0.0181 | 2.61 | 14.308 | 12 |
| 175 | Sn 85 | 0.0073 0.0186 −0.0000 | 2.43 | 11.905 | 13 |
| 176 | Sn 85 | 0.0200 0.0000 0.0000 | 1.80 | 8.837 | 13 |
| 177 | Sn 85 | 0.0031 0.0079 0.0181 | 3.00 | 14.306 | 14 |
| 178 | Sn 88 | 0.0073 0.0186 −0.0000 | 2.62 | 12.607 | 14 |
| 179 | Sn 88 | 0.0200 0.0000 0.0000 | 1.67 | 9.098 | 16 |
| 180 | Sn 88 | 0.0031 0.0079 0.0181 | 2.73 | 12.793 | 12 |

## The run that the report quotes

```
DAV:   6    -0.130737303870E+04    0.59768E-03   -0.63643E-03  1472   0.376E-01    0.169E-01
DAV:   7    -0.130737251405E+04    0.52465E-03   -0.44175E-03  1424   0.272E-01    0.120E-01
DAV:   8    -0.130737252674E+04   -0.12690E-04   -0.12288E-03  1408   0.205E-01    0.571E-02
DAV:   9    -0.130737246644E+04    0.60304E-04   -0.54078E-04  1384   0.674E-02    0.222E-02
DAV:  10    -0.130737240372E+04    0.62720E-04   -0.50361E-05  1048   0.370E-02    0.955E-03
DAV:  11    -0.130737236773E+04    0.35992E-04   -0.46928E-06   680   0.196E-02    0.328E-03
DAV:  12    -0.130737236851E+04   -0.78027E-06   -0.29765E-06   648   0.170E-02
   1 F= -.13073724E+04 E0= -.13073724E+04  d E =-.203417E-25
```

```
  FREE ENERGIE OF THE ION-ELECTRON SYSTEM (eV)
  ---------------------------------------------------
  free  energy   TOTEN  =     -1307.37236851 eV

  energy  without entropy=    -1307.37236851  energy(sigma->0) =    -1307.37236851
 POSITION                                       TOTAL-FORCE (eV/Angst)
 -----------------------------------------------------------------------------------
    -18.87280    -12.71798     -7.11430        -0.186456     -0.085185      0.175985
    -14.11809    -12.70855     -7.11354         0.012800     -0.004594     -0.003368
     -9.36338    -12.69912     -7.11279         0.010788     -0.002292     -0.009746
     -4.63293    -11.71851     -9.53527        -0.188579      0.088462     -0.175640
    -14.14234    -11.73737     -9.53678         0.020283      0.004610      0.007308
     -9.38763    -11.72794     -9.53603         0.017849      0.002010      0.013113
    -15.36978     -6.06466     -5.44890        -0.002196     -0.005124      0.017733
    -10.61507     -6.05523     -5.44815        -0.005598     -0.002776      0.018098
     -5.86037     -6.04580     -5.44740        -0.004052     -0.003616      0.016733
     -3.47864     -6.06198     -8.09354         0.011502      0.006428     -0.011164
    -12.98806     -6.08084     -8.09504         0.010532      0.008329     -0.008920
     -8.23335     -6.07141     -8.09429         0.010256      0.009364     -0.010520
     -5.77822    -12.48626    -10.42955        -0.059615     -0.010371     -0.083388
    -15.28764    -12.50513    -10.43106        -0.028272     -0.003574      0.007790
    -10.53293    -12.49570    -10.43031        -0.010916      0.008845     -0.021236
     -5.77782    -11.95206     -6.22964        -0.058705      0.015890      0.070066
    -15.28723    -11.97092     -6.23115        -0.027226      0.010360     -0.019402
    -10.53252    -11.96149     -6.23039        -0.009968     -0.001512      0.008776
    -17.91976    -12.23156     -8.33637         0.644615     -0.007975      0.008534
    -13.14505    -12.22209     -8.33562        -0.009436     -0.003222      0.004114
     -8.39034    -12.21266     -8.33486        -0.009659     -0.002872      0.004408
     -3.46088     -6.07385    -11.02037        -0.007322     -0.007634     -0.024700
    -12.97030     -6.09272    -11.02188        -0.008902     -0.006238     -0.025701
     -8.21559     -6.08329    -11.02113        -0.010000     -0.006459     -0.025656
     -4.51996     -1.60262     -1.99104         0.000192     -0.012831     -0.004902
    -14.02937     -1.62149     -1.99254        -0.001238     -0.012332     -0.003121
     -9.27466     -1.61205     -1.99179        -0.000098     -0.013167     -0.002564
    -16.71286    -16.89745    -12.28572         0.005800      0.004271      0.006816
    -11.95815    -16.88802    -12.28497         0.005582      0.004124      0.006428
     -7.20345    -16.87858    -12.28422         0.004347      0.004686      0.006138
    -16.31445    -13.69431     -5.16200        -0.029939      0.011045     -0.022359
    -11.55975    -13.68487     -5.16125        -0.023081      0.013063     -0.028619
     -6.80504    -13.67544     -5.16050        -0.021028      0.013104     -0.033501
     -2.28681     -4.49768     -0.94470         0.027015     -0.012808     -0.002433
    -11.79623     -4.51655     -0.94621         0.028460     -0.011885     -0.003686
     -7.04152     -4.50711     -0.94545         0.029675     -0.011409     -0.001233
     -4.83777     -4.49052     -4.11854         0.022281     -0.016429      0.006311
    -14.34719     -4.50939     -4.12005         0.022127     -0.016111      0.005887
     -9.59248     -4.49995     -4.11930         0.023278     -0.016411      0.006212
    -16.56147    -13.90754     -9.10355        -0.065734      0.069882      0.007813
    -11.80677    -13.89810     -9.10280        -0.001864     -0.001478     -0.014041
     -7.05206    -13.88867     -9.10204         0.003705     -0.000728     -0.013331
     -2.26297     -4.60358     -6.81884         0.004884      0.014095      0.004148
    -11.77239     -4.62245     -6.82034         0.007524      0.014186      0.003938
     -7.01768     -4.61302     -6.81959         0.005432      0.013842      0.004292
    -19.11035    -13.97447    -11.89841        -0.020448      0.008216      0.020559
    -14.35564    -13.96503    -11.89766        -0.011615      0.005104      0.005969
     -9.60093    -13.95560    -11.89691        -0.013343      0.003243      0.011179
     -4.59459     -4.72029     -9.56585         0.001343      0.001259      0.004403
    -14.10401     -4.73915     -9.56736         0.002572     -0.001259      0.003784
     -9.34930     -4.72972     -9.56660         0.002853     -0.000074      0.004123
     -4.65648     -7.83284     -1.18375        -0.048999      0.011013      0.006862
    -14.16590     -7.85170     -1.18526        -0.050070      0.009892      0.005489
     -9.41119     -7.84227     -1.18450        -0.047292      0.011919      0.004203
    -16.37684    -10.82357    -11.50924         0.020663      0.004957      0.014753
    -11.62213    -10.81413    -11.50849         0.028376      0.002490      0.021343
     -6.86743    -10.80470    -11.50774         0.030965      0.002444      0.026660
    -16.42482     -7.61660     -4.16417        -0.017309      0.020776      0.020492
    -11.67012     -7.60717     -4.16342        -0.016415      0.020060      0.020378
     -6.91541     -7.59773     -4.16266        -0.015764      0.020724      0.020237
    -16.50484    -10.88271     -1.73045         0.010386      0.004101     -0.002089
    -11.75013    -10.87328     -1.72969         0.011758      0.003134     -0.000025
     -6.99543    -10.86385     -1.72894         0.011390      0.003265     -0.002691
     -4.69630     -7.49180     -6.79899        -0.011549     -0.005665      0.011212
    -14.20572     -7.51067     -6.80049        -0.013126     -0.005442      0.009532
     -9.45101     -7.50123     -6.79974        -0.011939     -0.006045      0.009424
     -4.90385    -10.52589     -4.69209         0.017680     -0.014838     -0.025349
    -14.41326    -10.54475     -4.69360         0.025224     -0.013085     -0.011245
     -9.65856    -10.53532     -4.69284         0.023828     -0.010964     -0.015838
    -16.62717     -7.45786     -9.54764        -0.006903     -0.000489      0.005536
    -11.87247     -7.44842     -9.54689        -0.006051     -0.000197      0.005243
     -7.11776     -7.43899     -9.54614        -0.004649     -0.000652      0.005847
    -16.57620    -10.55572     -7.52858        -0.067592     -0.077725     -0.012486
    -11.82149    -10.54629     -7.52783        -0.005415     -0.009681      0.010085
     -7.06678    -10.53686     -7.52708        -0.000017     -0.010910      0.008975
     -4.51087     -7.63519    -12.30861        -0.001786      0.006303     -0.001442
    -14.02029     -7.65406    -12.31011        -0.002551      0.005905     -0.001189
     -9.26558     -7.64463    -12.30936        -0.001359      0.005834     -0.000733
    -17.72213    -12.24645    -13.19626         0.010424      0.007926     -0.016326
    -12.96742    -12.23701    -13.19551        -0.000997     -0.001787     -0.013019
     -8.21271    -12.22758    -13.19476        -0.001208     -0.001234     -0.019763
    -17.68236    -12.28215     -3.51436         0.008654     -0.008117      0.014946
    -12.92765    -12.27272     -3.51361        -0.002790      0.001534      0.012153
     -8.17295    -12.26329     -3.51286        -0.003032      0.001096      0.018444
     -3.42420     -0.12990     -0.20904        -0.002065     -0.002336     -0.003644
    -12.93362     -0.14877     -0.21055        -0.000929     -0.003096     -0.004838
     -8.17891     -0.13933     -0.20980        -0.002528     -0.001579     -0.006169
     -3.48446     -6.05572     -2.58971         0.008849     -0.007215     -0.009813
    -12.99388     -6.07458     -2.59122         0.008263     -0.007296     -0.007728
     -8.23917     -6.06515     -2.59046         0.005469     -0.009076     -0.008855
 -----------------------------------------------------------------------------------
    total drift:                               -0.004783      0.000739      0.003890
```

## Frequencies at the wave vectors that the supercell holds, in THz

(−0.333, 0.333, 0.000): 0.87 1.00 1.12 1.16 1.27 1.34 1.40 1.51 1.55 1.65 1.74 1.79 1.83 1.89 1.97 2.06 2.07 2.16 2.19 2.30 2.36 2.45 2.55 2.62 2.68 2.74 2.77 2.81 2.93 2.98 3.06 3.12 3.19 3.33 3.38 3.50 3.60 3.84 3.93 3.96 4.19 4.41 4.74 4.81 5.00 5.24 5.41 5.62 5.69 5.78 5.93 6.01 6.26 6.35 6.45 6.50 6.61 6.70 6.75 6.85 6.89 7.00 7.07 7.12 7.39 7.59 7.70 8.50 8.80 9.19 9.25 10.57 11.06 11.51 11.60 11.70 12.12 12.40 13.04 13.25 13.42 13.71 13.92 13.96 14.60 14.80 20.20 21.35 29.03 30.02

Further known sources of error: the phonons' missing dipole–dipole term.
